# A search under pressure: AlAsXeO5

DFT here is VASP in r²SCAN+rVV10.

P1 at 16 GPa, as DFT relaxed it:
P-1; a 4.539, b 5.594, c 7.865, α 74.7, β 88.0, γ 71.4
Al 2i 0.430 0.707 0.834
As 2i 0.890 0.722 0.107
Xe 2i 0.713 0.203 0.573
O 2i 0.721 0.364 0.933
O 2i 0.589 0.736 0.616
O 2i 0.850 0.946 0.222
O 2i 0.826 0.457 0.232
O 2i 0.696 0.847 0.914
Al has 6 O at 1.83–1.92 Å; As has 4 O at 1.65–1.71 Å; Xe has 1 O at 1.94 Å.

VASP's OSZICAR for P1 at 16 GPa, and the stress from its OUTCAR, to which the script adds a correction for the finite basis (the Pulay stress):
       N       E                     dE             d eps       ncg     rms          rms(c)
DAV:   1    -0.166765846644E+03   -0.16677E+03   -0.31237E+00  9544   0.160E+01    0.234E+00
DAV:   2    -0.166762976465E+03    0.28702E-02   -0.25156E-01 10048   0.429E+00    0.174E+00
DAV:   3    -0.166762112547E+03    0.86392E-03   -0.39294E-02 11640   0.119E+00    0.850E-01
DAV:   4    -0.166762169444E+03   -0.56897E-04   -0.70287E-03 12424   0.108E+00    0.214E-01
DAV:   5    -0.166761823096E+03    0.34635E-03   -0.12230E-03 10656   0.448E-01    0.562E-02
DAV:   6    -0.166761837608E+03   -0.14512E-04   -0.42594E-04 10680   0.131E-01    0.512E-02
DAV:   7    -0.166761850457E+03   -0.12849E-04   -0.32218E-05  8832   0.539E-02    0.283E-02
DAV:   8    -0.166761857762E+03   -0.73048E-05   -0.56601E-06  5664   0.375E-02    0.999E-03
DAV:   9    -0.166761861703E+03   -0.39411E-05   -0.50916E-06  5312   0.177E-02
   1 F= -.16676186E+03 E0= -.16676186E+03  d E =-.186040E-38
  in kB     158.21990   158.29997   158.67920    -0.03991     0.09472     0.12744
  external pressure =      158.40 kB  Pullay stress =        0.00 kB

P2 at 16 GPa, as DFT relaxed it:
P21/c; a 8.065, b 6.362, c 7.316, α 90.0, β 106.3, γ 90.0
Al 4e 0.322 0.742 0.562
As 4e 0.596 0.750 0.397
Xe 4e 0.014 0.475 0.247
O 4e 0.558 0.785 0.137
O 4e 0.721 0.540 0.414
O 4e 0.630 0.231 0.172
O 4e 0.297 0.027 0.543
O 4e 0.918 0.264 0.559
Al has 6 O at 1.83–1.89 Å; As has 5 O at 1.65–1.88 Å; Xe has 2 O at 2.05–2.15 Å.

VASP's OSZICAR for P2 at 16 GPa, and the stress from its OUTCAR, to which the script adds a correction for the finite basis (the Pulay stress):
       N       E                     dE             d eps       ncg     rms          rms(c)
DAV:   1    -0.333261793762E+03   -0.33326E+03   -0.63546E+00  8760   0.156E+01    0.353E+00
DAV:   2    -0.333205772024E+03    0.56022E-01   -0.66503E-01  9208   0.589E+00    0.250E+00
DAV:   3    -0.333204962239E+03    0.80978E-03   -0.13489E-01  9672   0.172E+00    0.142E+00
DAV:   4    -0.333205823711E+03   -0.86147E-03   -0.36255E-02  9952   0.178E+00    0.498E-01
DAV:   5    -0.333202820871E+03    0.30028E-02   -0.65250E-03  9944   0.738E-01    0.141E-01
DAV:   6    -0.333202884365E+03   -0.63494E-04   -0.36468E-03  9464   0.321E-01    0.137E-01
DAV:   7    -0.333202893976E+03   -0.96112E-05   -0.32672E-04  8768   0.103E-01    0.979E-02
DAV:   8    -0.333202869078E+03    0.24899E-04   -0.52569E-05  7360   0.637E-02    0.602E-02
DAV:   9    -0.333202862442E+03    0.66352E-05   -0.93446E-05  8728   0.617E-02
   1 F= -.33320286E+03 E0= -.33320286E+03  d E =-.809703E-17
  in kB     157.33539   157.00769   158.52527     0.00000     0.00000     0.65059
  external pressure =      157.62 kB  Pullay stress =        0.00 kB

S1838 at 16 GPa, as DFT relaxed it:
P21/m; a 3.681, b 6.357, c 7.880, α 90.0, β 100.4, γ 90.0
Al 2e 0.697 0.250 0.822
As 2e 0.303 0.250 0.097
Xe 2c 0.000 0.000 0.500
O 2e 0.299 0.750 0.419
O 2e 0.788 0.750 0.129
O 2e 0.214 0.750 0.941
O 4f 0.653 0.533 0.786
Al has 6 O at 1.82–1.90 Å; As has 5 O at 1.65–1.87 Å; Xe has 2 O at 2.10 Å.

VASP's OSZICAR for S1838 at 16 GPa, and the stress from its OUTCAR, to which the script adds a correction for the finite basis (the Pulay stress):
       N       E                     dE             d eps       ncg     rms          rms(c)
DAV:   1    -0.166725177165E+03   -0.16673E+03   -0.30204E+00  6376   0.151E+01    0.241E+00
DAV:   2    -0.166709835102E+03    0.15342E-01   -0.30218E-01  7128   0.533E+00    0.177E+00
DAV:   3    -0.166709780403E+03    0.54699E-04   -0.48283E-02  7416   0.138E+00    0.101E+00
DAV:   4    -0.166710260600E+03   -0.48020E-03   -0.10903E-02  7656   0.134E+00    0.248E-01
DAV:   5    -0.166709263426E+03    0.99717E-03   -0.20991E-03  7496   0.594E-01    0.833E-02
DAV:   6    -0.166709289575E+03   -0.26149E-04   -0.12536E-03  6944   0.250E-01    0.872E-02
DAV:   7    -0.166709279629E+03    0.99460E-05   -0.11300E-04  6888   0.976E-02    0.451E-02
DAV:   8    -0.166709271877E+03    0.77520E-05   -0.28120E-05  6288   0.478E-02    0.231E-02
DAV:   9    -0.166709271080E+03    0.79701E-06   -0.84159E-06  3712   0.273E-02
   1 F= -.16670927E+03 E0= -.16670927E+03  d E =-.828094E-12
  in kB     157.49806   157.58012   156.96257     0.00000     0.00000    -0.03330
  external pressure =      157.35 kB  Pullay stress =        0.00 kB

S1 at 16 GPa, as DFT relaxed it:
R-3m; a 5.448, b 5.448, c 50.629, α 90.0, β 90.0, γ 120.0
Al 6c 0.667 0.333 0.772
Al 6c 0.333 0.667 0.961
As 6c 0.000 0.000 0.771
As 6c 0.667 0.333 0.961
Xe 3b 0.667 0.333 0.833
Xe 6c 0.333 0.667 0.814
Xe 3a 0.000 0.000 0.000
O 6c 0.000 0.000 0.739
O 6c 0.000 0.000 0.915
O 18h 0.496 0.992 0.884
O 6c 0.667 0.333 0.928
O 6c 0.333 0.667 0.728
O 18h 0.830 0.659 0.694
Al has 4 O at 1.69–1.71 Å; As has 4 O at 1.64 Å; O–O contacts of 1.21 Å.

VASP's OSZICAR for S1 at 16 GPa, and the stress from its OUTCAR, to which the script adds a correction for the finite basis (the Pulay stress):
       N       E                     dE             d eps       ncg     rms          rms(c)
DAV:   1     0.461169221815E+04    0.46117E+04   -0.85137E+04 19148   0.531E+03
DAV:   2     0.909373779045E+03   -0.37023E+04   -0.33311E+04 12704   0.163E+03
DAV:   3    -0.269958189450E+03   -0.11793E+04   -0.10946E+04 15142   0.449E+02
DAV:   4    -0.416768317961E+03   -0.14681E+03   -0.14286E+03 14784   0.170E+02
DAV:   5    -0.424321323431E+03   -0.75530E+01   -0.74453E+01 15744   0.443E+01
DAV:   6    -0.424587801795E+03   -0.26648E+00   -0.26474E+00 15472   0.743E+00    0.376E+01
DAV:   7    -0.346845417267E+03    0.77742E+02   -0.14489E+01 18840   0.323E+01    0.259E+01
DAV:   8    -0.339117449018E+03    0.77280E+01   -0.64583E+01 19840   0.512E+01    0.126E+01
DAV:   9    -0.339128865634E+03   -0.11417E-01   -0.54919E+00 15800   0.127E+01    0.943E+00
DAV:  10    -0.338997142326E+03    0.13172E+00   -0.11674E+00 19232   0.832E+00    0.576E+00
DAV:  11    -0.339082861066E+03   -0.85719E-01   -0.47848E-01 16696   0.467E+00    0.121E+00
DAV:  12    -0.339091058046E+03   -0.81970E-02   -0.94128E-02 14360   0.196E+00    0.707E-01
DAV:  13    -0.339090207842E+03    0.85020E-03   -0.10927E-02 16776   0.552E-01    0.445E-01
DAV:  14    -0.339090194379E+03    0.13463E-04   -0.57327E-03 19400   0.507E-01    0.251E-01
DAV:  15    -0.339090176348E+03    0.18031E-04   -0.36157E-03 16008   0.344E-01    0.636E-02
DAV:  16    -0.339090186737E+03   -0.10389E-04   -0.50920E-04 16104   0.128E-01    0.430E-02
DAV:  17    -0.339090177569E+03    0.91678E-05   -0.69170E-05 14920   0.457E-02
   1 F= -.33909018E+03 E0= -.33909018E+03  d E =-.251176E-21  mag=     4.0000
  in kB     158.79784   158.79784   158.52274     0.00000     0.00000     0.00000
  external pressure =      158.71 kB  Pullay stress =        0.00 kB

Xe at 16 GPa, as DFT relaxed it:
P63/mmc; a 3.558, b 3.558, c 5.813, α 90.0, β 90.0, γ 120.0
Xe 2d 0.333 0.667 0.750
Xe has 12 neighbours at 3.56 Å.

VASP's OSZICAR for Xe at 16 GPa, and the stress from its OUTCAR, to which the script adds a correction for the finite basis (the Pulay stress):
       N       E                     dE             d eps       ncg     rms          rms(c)
DAV:   1    -0.455223937060E+02   -0.45522E+02   -0.51198E-01  4336   0.238E+00    0.669E-01
DAV:   2    -0.455226322716E+02   -0.23857E-03   -0.54207E-03  5984   0.263E-01    0.421E-01
DAV:   3    -0.455228935161E+02   -0.26124E-03   -0.15257E-03  4720   0.128E-01    0.261E-02
DAV:   4    -0.455228957895E+02   -0.22734E-05   -0.51899E-05  5504   0.211E-02    0.175E-02
DAV:   5    -0.455229034069E+02   -0.76174E-05   -0.80087E-06  5344   0.109E-02    0.193E-03
DAV:   6    -0.455229031105E+02    0.29634E-06   -0.83103E-08  4560   0.107E-03
   1 F= -.45522903E+02 E0= -.45522903E+02  d E =-.259102E-10
  in kB     159.70523   159.70523   160.26613     0.00000    -0.00000    -0.00000
  external pressure =      159.89 kB  Pullay stress =        0.00 kB

AlAsO4 at 16 GPa, as DFT relaxed it:
Cmmm; a 5.881, b 6.135, c 2.791, α 90.0, β 90.0, γ 90.0
Al 2a 0.000 0.000 0.000
As 2c 0.500 0.000 0.500
O 4h 0.201 0.000 0.500
O 4i 0.500 0.806 0.000
Al has 6 O at 1.83–1.88 Å; As has 6 O at 1.76–1.83 Å.

VASP's OSZICAR for AlAsO4 at 16 GPa, and the stress from its OUTCAR, to which the script adds a correction for the finite basis (the Pulay stress):
       N       E                     dE             d eps       ncg     rms          rms(c)
DAV:   1    -0.573322648015E+02   -0.57332E+02   -0.13433E+00  7408   0.120E+01    0.161E+00
DAV:   2    -0.573332980974E+02   -0.10333E-02   -0.54119E-02  9072   0.191E+00    0.139E+00
DAV:   3    -0.573331262314E+02    0.17187E-03   -0.39715E-03  9232   0.492E-01    0.714E-01
DAV:   4    -0.573331870259E+02   -0.60794E-04   -0.69662E-04  9552   0.249E-01    0.715E-02
DAV:   5    -0.573331845554E+02    0.24705E-05   -0.74150E-05  9280   0.102E-01    0.342E-02
DAV:   6    -0.573331883018E+02   -0.37464E-05   -0.64268E-06  9968   0.308E-02    0.187E-02
DAV:   7    -0.573331883197E+02   -0.17814E-07   -0.11735E-06  6880   0.113E-02
   1 F= -.57333188E+02 E0= -.57333188E+02  d E =-.344969E-14
  in kB     158.13609   157.99361   158.01512    -0.00000     0.00000     0.00000
  external pressure =      158.05 kB  Pullay stress =        0.00 kB

O at 16 GPa, as DFT relaxed it:
Cmcm; a 6.578, b 3.563, c 2.856, α 90.0, β 90.0, γ 90.0
O 8g 0.591 0.794 0.250
O–O contacts of 1.20 Å.

VASP's OSZICAR for O at 16 GPa, and the stress from its OUTCAR, to which the script adds a correction for the finite basis (the Pulay stress):
       N       E                     dE             d eps       ncg     rms          rms(c)
DAV:   1    -0.224183041795E+02   -0.22418E+02   -0.53996E-01 23125   0.142E+01    0.511E-01
DAV:   2    -0.224183461654E+02   -0.41986E-04   -0.16374E-02 29267   0.132E+00    0.253E-01
DAV:   3    -0.224185283810E+02   -0.18222E-03   -0.92834E-04 29962   0.404E-01    0.771E-02
DAV:   4    -0.224185846807E+02   -0.56300E-04   -0.34584E-05 27079   0.726E-02    0.137E-02
DAV:   5    -0.224185872599E+02   -0.25791E-05   -0.51486E-06 27837   0.307E-02    0.229E-03
DAV:   6    -0.224185871103E+02    0.14954E-06   -0.17579E-07 15114   0.634E-03
   1 F= -.22418587E+02 E0= -.22418587E+02  d E =-.156603E-12
  in kB     156.45009   154.54968   154.21114     0.00000     0.00000     0.00000
  external pressure =      155.07 kB  Pullay stress =        0.00 kB
